# A search for the easiest hydrolysis for S2: RbXeF3

Its self-consistent runs, the preliminary ones and those for corrections included. Energies and band edges depend on the cutoff and k-points, and different programs and functionals share no zero
| Program | Functional | Cutoff (eV) | Cell | Å³/atom | k-points | Energy (eV) | Pressure (GPa) | Largest force (eV/Å) |
| --- | --- | --- | --- | --- | --- | --- | --- | --- |
| VASP | r2scan+rvv10 (spin) | 500 | Xe4 | 72.610 | 8 | −93.58586 |  | 0.0000 |
| VASP | r2scan+rvv10 | 600 | Xe4 | 57.810 | 4 | −93.69033 | −0.002 | 0.0000 |
| VASP | r2scan+rvv10 | 600 | Xe4 | 57.743 | 8 | −93.69119 | −0.000 | 0.0000 |
| VASP | r2scan+rvv10 | 600 | Xe4 | 57.743 | 16 | −93.69341 | −0.006 | 0.0000 |
| VASP | r2scan+rvv10 (spin) | 500 | Rb1F1 | 22.331 | 10 | −24.49801 |  | 0.0000 |
| VASP | r2scan+rvv10 | 600 | Rb1F1 | 21.888 | 8 | −24.49713 | 0.018 | 0.0000 |
| VASP | r2scan+rvv10 | 600 | Rb1F1 | 21.888 | 22 | −24.49712 | 0.020 | 0.0000 |
| VASP | r2scan+rvv10 (spin) | 500 | Xe1Rb2F8 | 18.051 | 11 | −95.85408 |  | 0.2915 |
| VASP | r2scan+rvv10 | 600 | Xe1Rb2F8 | 15.986 | 6 | −95.96171 | −0.017 | 0.0373 |
| VASP | r2scan+rvv10 | 600 | Xe1Rb2F8 | 15.984 | 6 | −95.96247 | −0.006 | 0.0319 |
| VASP | r2scan+rvv10 | 600 | Xe1Rb2F8 | 15.984 | 26 | −95.96279 | −0.022 | 0.0328 |
| VASP | r2scan+rvv10 | 600 | O1H2 | 650.000 | 1 | −15.06426 | −0.002 | 0.0012 |
| VASP | r2scan+rvv10 | 600 | F1H1 | 975.000 | 1 | −9.02222 | 0.001 | 0.0004 |
